# A pull to the peak of the stress for F1-3: K4TlSb6AuO18

Its self-consistent runs, the preliminary ones and those for corrections included. Energies and band edges depend on the cutoff and k-points, and different programs and functionals share no zero. A gap that is reported also takes in k-points off these meshes
| Program | Functional | Cutoff (eV) | Cell | Å³/atom | k-points | Energy (eV) | Band edges on its mesh (eV) | Pressure (GPa) | Largest force (eV/Å) |
| --- | --- | --- | --- | --- | --- | --- | --- | --- | --- |
| Our DFT code | r2scan+rvv10 | 500 | K8Tl2Au2Sb12O36 | 15.454 | 7 | −159992.17094 | 6.9037 9.1716 | 0.005 | 0.0070 |
| Our DFT code | r2scan+rvv10 | 500 | K8Tl2Au2Sb12O36 | 15.454 | 26 | −159992.17089 | 6.9053 9.1716 | 0.005 | 0.0070 |
| Our DFT code | r2scan+rvv10 | 500 | K8Tl2Au2Sb12O36 | 15.521 | 10 | −159992.13306 | 6.7858 9.0676 | −0.509 | 0.0008 |
| Our DFT code | r2scan+rvv10 | 500 | K8Tl2Au2Sb12O36 | 15.677 | 10 | −159992.07685 | 6.6398 8.8709 | −1.378 | 0.0007 |
| Our DFT code | r2scan+rvv10 | 500 | K8Tl2Au2Sb12O36 | 15.677 | 10 | −159992.10614 | 6.6316 8.9228 | −1.105 | 0.0017 |
| Our DFT code | r2scan+rvv10 | 500 | K8Tl2Au2Sb12O36 | 15.520 | 10 | −159992.10357 | 6.7937 9.0425 | −0.631 | 0.0010 |
| Our DFT code | r2scan+rvv10 | 500 | K8Tl2Au2Sb12O36 | 15.520 | 10 | −159992.11639 | 6.8064 9.0623 | −0.488 | 0.0011 |
| Our DFT code | r2scan+rvv10 | 500 | K8Tl2Au2Sb12O36 | 15.520 | 10 | −159992.11163 | 6.7838 9.0652 | −0.509 | 0.0004 |
| Our DFT code | r2scan+rvv10 | 500 | K8Tl2Au2Sb12O36 | 15.511 | 10 | −159992.13531 | 6.7907 9.0879 | −0.410 | 0.0009 |
| Our DFT code | r2scan+rvv10 | 500 | K8Tl2Au2Sb12O36 | 15.674 | 10 | −159991.60728 | 6.6355 8.8159 | −1.637 | 0.0010 |
| Our DFT code | r2scan+rvv10 | 500 | K8Tl2Au2Sb12O36 | 15.866 | 10 | −159989.94584 | 6.4768 8.4142 | −3.205 | 0.0057 |
| Our DFT code | r2scan+rvv10 | 500 | K8Tl2Au2Sb12O36 | 15.887 | 10 | −159989.94648 | 6.4591 8.3890 | −3.301 | 0.0119 |
| Our DFT code | r2scan+rvv10 | 500 | K8Tl2Au2Sb12O36 | 16.074 | 10 | −159987.26729 | 6.3331 7.9709 | −4.815 | 0.0053 |
| Our DFT code | r2scan+rvv10 | 500 | K8Tl2Au2Sb12O36 | 16.236 | 10 | −159983.70518 | 6.2534 7.5906 | −6.078 | 0.0033 |
| Our DFT code | r2scan+rvv10 | 500 | K8Tl2Au2Sb12O36 | 16.284 | 10 | −159983.70630 | 6.2093 7.5521 | −6.224 | 0.0038 |
| Our DFT code | r2scan+rvv10 | 500 | K8Tl2Au2Sb12O36 | 16.472 | 10 | −159979.47805 | 6.1515 7.2063 | −7.239 | 0.0108 |
| Our DFT code | r2scan+rvv10 | 500 | K8Tl2Au2Sb12O36 | 16.638 | 10 | −159978.48034 | 6.3663 7.5079 | −0.526 | 0.0064 |
| Our DFT code | r2scan+rvv10 | 500 | K8Tl2Au2Sb12O36 | 17.095 | 10 | −159978.94877 | 5.9165 7.2878 | −0.364 | 0.0048 |
| Our DFT code | r2scan+rvv10 | 500 | K8Tl2Au2Sb12O36 | 17.801 | 10 | −159979.04397 | 5.3853 6.8329 | −1.864 | 0.0055 |
| Our DFT code | r2scan+rvv10 | 500 | K8Tl2Au2Sb12O36 | 17.563 | 10 | −159979.08645 | 5.5676 6.9771 | −1.473 | 0.0087 |
| Our DFT code | r2scan+rvv10 | 500 | K8Tl2Au2Sb12O36 | 17.433 | 10 | −159979.09846 | 5.6761 7.0559 | −1.282 | 0.0042 |
| Our DFT code | r2scan+rvv10 | 500 | K8Tl2Au2Sb12O36 | 17.383 | 10 | −159979.10758 | 5.7217 7.0842 | −1.257 | 0.0071 |
| Our DFT code | r2scan+rvv10 | 500 | K8Tl2Au2Sb12O36 | 17.350 | 10 | −159979.11910 | 5.7574 7.1038 | −1.305 | 0.0100 |
| Our DFT code | r2scan+rvv10 | 500 | K8Tl2Au2Sb12O36 | 17.367 | 10 | −159979.12305 | 5.7386 7.0951 | −1.363 | 0.0093 |
| Our DFT code | r2scan+rvv10 | 500 | K8Tl2Au2Sb12O36 | 17.385 | 10 | −159979.43063 | 5.5514 7.1467 | −1.221 | 0.0067 |
| Our DFT code | r2scan+rvv10 | 500 | K8Tl2Au2Sb12O36 | 17.481 | 10 | −159979.39854 | 5.4983 7.0212 | −1.829 | 0.0095 |
| Our DFT code | r2scan+rvv10 | 500 | K8Tl2Au2Sb12O36 | 17.571 | 10 | −159979.55305 | 5.3588 6.9839 | −1.796 | 0.0112 |
| Our DFT code | r2scan+rvv10 | 500 | K8Tl2Au2Sb12O36 | 17.630 | 10 | −159980.29253 | 5.2876 6.9309 | −1.919 | 0.0053 |
| Our DFT code | r2scan+rvv10 | 500 | K8Tl2Au2Sb12O36 | 17.676 | 10 | −159981.58410 | 5.3035 6.9033 | −1.890 | 0.0088 |
| Our DFT code | r2scan+rvv10 | 500 | K8Tl2Au2Sb12O36 | 16.381 | 10 | −159981.65763 | 6.1711 7.3671 | −6.792 | 0.0042 |
| Our DFT code | r2scan+rvv10 | 500 | K8Tl2Au2Sb12O36 | 16.558 | 10 | −159980.00549 | 6.0151 7.7419 | 0.148 | 0.0096 |
| Our DFT code | r2scan+rvv10 | 500 | K8Tl2Au2Sb12O36 | 17.182 | 10 | −159980.66986 | 5.5364 7.2757 | −1.567 | 0.0065 |
| Our DFT code | r2scan+rvv10 | 500 | K8Tl2Au2Sb12O36 | 17.424 | 10 | −159980.84618 | 5.3731 7.0696 | −2.251 | 0.0108 |
| Our DFT code | r2scan+rvv10 | 500 | K8Tl2Au2Sb12O36 | 17.430 | 10 | −159980.90564 | 5.3605 7.0376 | −2.405 | 0.0078 |
| Our DFT code | r2scan+rvv10 | 500 | K8Tl2Au2Sb12O36 | 17.296 | 10 | −159981.04313 | 5.5095 7.0946 | −2.051 | 0.0017 |
| Our DFT code | r2scan+rvv10 | 500 | K8Tl2Au2Sb12O36 | 17.229 | 10 | −159981.07235 | 5.5668 7.1494 | −1.895 | 0.0042 |
| Our DFT code | r2scan+rvv10 | 500 | K8Tl2Au2Sb12O36 | 17.231 | 10 | −159981.07718 | 5.5595 7.1907 | −1.687 | 0.0107 |
| Our DFT code | r2scan+rvv10 | 500 | K8Tl2Au2Sb12O36 | 17.257 | 10 | −159981.08845 | 5.5469 7.1588 | −1.811 | 0.0063 |
| Our DFT code | r2scan+rvv10 | 500 | K8Tl2Au2Sb12O36 | 17.278 | 10 | −159981.09044 | 5.5326 7.1431 | −1.863 | 0.0070 |
| Our DFT code | r2scan+rvv10 | 500 | K8Tl2Au2Sb12O36 | 16.427 | 10 | −159980.58119 | 6.1572 7.2833 | −7.032 | 0.0038 |
| Our DFT code | r2scan+rvv10 | 500 | K8Tl2Au2Sb12O36 | 16.516 | 10 | −159980.16799 | 6.0483 7.4214 | −2.130 | 0.0125 |
| Our DFT code | r2scan+rvv10 | 500 | K8Tl2Au2Sb12O36 | 16.876 | 10 | −159980.91960 | 5.7212 7.1635 | −3.224 | 0.0070 |
| Our DFT code | r2scan+rvv10 | 500 | K8Tl2Au2Sb12O36 | 16.967 | 10 | −159981.23758 | 5.6658 7.1135 | −3.557 | 0.0068 |
| Our DFT code | r2scan+rvv10 | 500 | K8Tl2Au2Sb12O36 | 16.939 | 10 | −159981.50473 | 5.7377 7.1830 | −3.577 | 0.0045 |
| Our DFT code | r2scan+rvv10 | 500 | K8Tl2Au2Sb12O36 | 16.897 | 10 | −159981.55182 | 5.8001 7.2071 | −3.501 | 0.0113 |
| Our DFT code | r2scan+rvv10 | 500 | K8Tl2Au2Sb12O36 | 16.893 | 10 | −159981.55299 | 5.8012 7.2148 | −3.452 | 0.0043 |
| Our DFT code | r2scan+rvv10 | 500 | K8Tl2Au2Sb12O36 | 16.901 | 10 | −159981.55178 | 5.7960 7.2130 | −3.440 | 0.0057 |
